# A search for the first reaction for F1-1: TaBi6SbF40

Its self-consistent runs, the preliminary ones and those for corrections included. Energies and band edges depend on the cutoff and k-points, and different programs and functionals share no zero
| Program | Functional | Cutoff (eV) | Cell | Å³/atom | k-points | Energy (eV) | Pressure (GPa) | Largest force (eV/Å) |
| --- | --- | --- | --- | --- | --- | --- | --- | --- |
| VASP | r2scan+rvv10 (spin) | 500 | Bi1F5 | 15.939 | 9 | −83.63729 |  | 0.0761 |
| VASP | r2scan+rvv10 | 600 | Bi1F5 | 14.090 | 9 | −83.69603 | −0.001 | 0.0054 |
| VASP | r2scan+rvv10 | 600 | Bi1F5 | 14.090 | 42 | −83.69678 | −0.023 | 0.0066 |
| VASP | r2scan+rvv10 (spin) | 500 | Ta4F20 | 15.264 | 8 | −342.43055 |  | 0.1129 |
| VASP | r2scan+rvv10 | 600 | Ta4F20 | 13.170 | 6 | −342.61875 | 0.037 | 0.0052 |
| VASP | r2scan+rvv10 | 600 | Ta4F20 | 13.170 | 24 | −342.61932 | 0.049 | 0.0048 |
| VASP | r2scan+rvv10 (spin) | 500 | Sb3Bi1F20 | 15.453 | 8 | −245.15106 |  | 0.1568 |
| VASP | r2scan+rvv10 | 600 | Sb3Bi1F20 | 13.288 | 6 | −245.37985 | 0.013 | 0.0089 |
| VASP | r2scan+rvv10 | 600 | Sb3Bi1F20 | 13.320 | 6 | −245.38111 | −0.036 | 0.0146 |
| VASP | r2scan+rvv10 | 600 | Sb3Bi1F20 | 13.320 | 24 | −245.38088 | −0.080 | 0.0149 |
| VASP | r2scan+rvv10 (spin) | 500 | Bi4F12 | 13.817 | 10 | −307.77685 |  | 0.0333 |
| VASP | r2scan+rvv10 | 600 | Bi4F12 | 13.250 | 9 | −307.81409 | −0.004 | 0.0356 |
| VASP | r2scan+rvv10 | 600 | Bi4F12 | 13.240 | 9 | −307.81113 | 0.097 | 0.0050 |
| VASP | r2scan+rvv10 | 600 | Bi4F12 | 13.240 | 24 | −307.81214 | 0.005 | 0.0054 |
| VASP | r2scan+rvv10 (spin) | 500 | Bi4Pt4F28 | 14.850 | 6 | −587.82367 |  | 0.0720 |
| VASP | r2scan+rvv10 | 600 | Bi4Pt4F28 | 14.468 | 4 | −587.74188 | 0.042 | 0.0222 |
| VASP | r2scan+rvv10 | 600 | Bi4Pt4F28 | 14.468 | 14 | −587.75936 | 0.045 | 0.0225 |
| VASP | r2scan+rvv10 (spin) | 500 | Sb2Bi2F16 | 14.417 | 14 | −262.16200 |  | 0.1625 |
| VASP | r2scan+rvv10 | 600 | Sb2Bi2F16 | 14.299 | 7 | −262.17022 | 0.084 | 0.0365 |
| VASP | r2scan+rvv10 | 600 | Sb2Bi2F16 | 14.299 | 38 | −262.17057 | 0.078 | 0.0385 |
| VASP | r2scan+rvv10 (spin) | 500 | Ta2Bi2F16 | 15.062 | 10 | −325.03371 |  | 0.0882 |
| VASP | r2scan+rvv10 | 600 | Ta2Bi2F16 | 14.572 | 6 | −325.02442 | 0.009 | 0.0052 |
| VASP | r2scan+rvv10 | 600 | Ta2Bi2F16 | 14.572 | 26 | −325.02580 | −0.016 | 0.0052 |
